# Phonons of S17 in DFT: Y2Si3Se3F30

Calculated with VASP (r²SCAN+rVV10) and phonopy.

## The displacements

| Run | Atom | Displacement (Å) | Energy above the undisplaced cell (meV) | Restoring force over displacement (eV/Å²) | Electronic steps |
| --- | --- | --- | --- | --- | --- |
| 1 | F 1 | −0.0108 −0.0169 0.0002 | 2.27 | 11.388 | 17 |
| 2 | F 1 | −0.0141 0.0142 −0.0001 | 2.73 | 13.804 | 17 |
| 3 | F 1 | 0.0005 0.0014 −0.0199 | 1.48 | 7.466 | 14 |
| 4 | F 3 | −0.0108 −0.0169 0.0002 | 0.69 | 3.298 | 17 |
| 5 | F 3 | −0.0141 0.0142 −0.0001 | 1.22 | 6.738 | 17 |
| 6 | F 3 | 0.0005 0.0014 −0.0199 | 1.20 | 5.974 | 17 |
| 7 | F 5 | −0.0108 −0.0169 0.0002 | 1.38 | 7.584 | 14 |
| 8 | F 5 | −0.0141 0.0142 −0.0001 | 1.26 | 6.297 | 15 |
| 9 | F 5 | 0.0005 0.0014 −0.0199 | 4.59 | 22.387 | 14 |
| 10 | F 7 | −0.0108 −0.0169 0.0002 | 1.68 | 7.814 | 15 |
| 11 | F 7 | −0.0141 0.0142 −0.0001 | 2.74 | 14.981 | 15 |
| 12 | F 7 | 0.0005 0.0014 −0.0199 | 3.27 | 17.989 | 15 |
| 13 | F 9 | −0.0108 −0.0169 0.0002 | 1.88 | 9.443 | 17 |
| 14 | F 9 | −0.0141 0.0142 −0.0001 | 2.32 | 11.871 | 15 |
| 15 | F 9 | 0.0005 0.0014 −0.0199 | 3.34 | 15.759 | 15 |
| 16 | F 11 | −0.0108 −0.0169 0.0002 | 1.37 | 7.016 | 15 |
| 17 | F 11 | −0.0141 0.0142 −0.0001 | 1.51 | 6.774 | 15 |
| 18 | F 11 | 0.0005 0.0014 −0.0199 | 4.64 | 23.720 | 15 |
| 19 | F 13 | −0.0108 −0.0169 0.0002 | 4.51 | 23.954 | 14 |
| 20 | F 13 | −0.0141 0.0142 −0.0001 | 1.26 | 7.232 | 15 |
| 21 | F 13 | 0.0005 0.0014 −0.0199 | 0.96 | 3.826 | 15 |
| 22 | F 15 | −0.0108 −0.0169 0.0002 | 2.17 | 10.732 | 14 |
| 23 | F 15 | −0.0141 0.0142 −0.0001 | 2.95 | 14.564 | 15 |
| 24 | F 15 | 0.0005 0.0014 −0.0199 | 1.39 | 7.447 | 17 |
| 25 | F 17 | −0.0108 −0.0169 0.0002 | 2.13 | 9.665 | 14 |
| 26 | F 17 | −0.0141 0.0142 −0.0001 | 2.37 | 12.752 | 15 |
| 27 | F 17 | 0.0005 0.0014 −0.0199 | 3.22 | 15.736 | 14 |
| 28 | F 19 | −0.0108 −0.0169 0.0002 | 3.35 | 18.786 | 14 |
| 29 | F 19 | −0.0141 0.0142 −0.0001 | 2.10 | 10.901 | 15 |
| 30 | F 19 | 0.0005 0.0014 −0.0199 | 0.93 | 3.750 | 17 |
| 31 | F 21 | −0.0108 −0.0169 0.0002 | 1.01 | 5.686 | 15 |
| 32 | F 21 | −0.0141 0.0142 −0.0001 | 1.30 | 6.431 | 15 |
| 33 | F 21 | 0.0005 0.0014 −0.0199 | 7.09 | 35.096 | 15 |
| 34 | F 23 | −0.0108 −0.0169 0.0002 | 3.39 | 16.646 | 15 |
| 35 | F 23 | −0.0141 0.0142 −0.0001 | 3.34 | 16.739 | 14 |
| 36 | F 23 | 0.0005 0.0014 −0.0199 | 1.17 | 5.813 | 14 |
| 37 | F 25 | −0.0108 −0.0169 0.0002 | 2.80 | 13.710 | 15 |
| 38 | F 25 | −0.0141 0.0142 −0.0001 | 3.23 | 16.516 | 14 |
| 39 | F 25 | 0.0005 0.0014 −0.0199 | 1.42 | 7.001 | 17 |
| 40 | F 27 | −0.0108 −0.0169 0.0002 | 3.54 | 16.937 | 17 |
| 41 | F 27 | −0.0141 0.0142 −0.0001 | 1.34 | 6.848 | 14 |
| 42 | F 27 | 0.0005 0.0014 −0.0199 | 3.44 | 16.767 | 14 |
| 43 | F 29 | −0.0108 −0.0169 0.0002 | 7.06 | 35.413 | 14 |
| 44 | F 29 | −0.0141 0.0142 −0.0001 | 1.87 | 10.492 | 17 |
| 45 | F 29 | 0.0005 0.0014 −0.0199 | 0.97 | 5.854 | 15 |
| 46 | F 31 | −0.0108 −0.0169 0.0002 | 1.91 | 11.093 | 15 |
| 47 | F 31 | −0.0141 0.0142 −0.0001 | 2.17 | 9.462 | 14 |
| 48 | F 31 | 0.0005 0.0014 −0.0199 | 3.26 | 15.850 | 14 |
| 49 | F 33 | −0.0108 −0.0169 0.0002 | 2.61 | 13.416 | 15 |
| 50 | F 33 | −0.0141 0.0142 −0.0001 | 3.02 | 14.716 | 15 |
| 51 | F 33 | 0.0005 0.0014 −0.0199 | 1.58 | 6.370 | 15 |
| 52 | F 35 | −0.0108 −0.0169 0.0002 | 3.46 | 17.000 | 15 |
| 53 | F 35 | −0.0141 0.0142 −0.0001 | 0.77 | 3.006 | 14 |
| 54 | F 35 | 0.0005 0.0014 −0.0199 | 1.95 | 11.202 | 17 |
| 55 | F 37 | −0.0108 −0.0169 0.0002 | 2.39 | 12.224 | 15 |
| 56 | F 37 | −0.0141 0.0142 −0.0001 | 2.37 | 11.937 | 15 |
| 57 | F 37 | 0.0005 0.0014 −0.0199 | 1.94 | 9.667 | 15 |
| 58 | F 39 | −0.0108 −0.0169 0.0002 | 1.72 | 8.355 | 14 |
| 59 | F 39 | −0.0141 0.0142 −0.0001 | 1.46 | 7.620 | 15 |
| 60 | F 39 | 0.0005 0.0014 −0.0199 | 3.87 | 18.608 | 14 |
| 61 | F 41 | −0.0108 −0.0169 0.0002 | 0.75 | 3.935 | 14 |
| 62 | F 41 | −0.0141 0.0142 −0.0001 | 1.15 | 6.456 | 17 |
| 63 | F 41 | 0.0005 0.0014 −0.0199 | 1.76 | 8.512 | 17 |
| 64 | F 43 | −0.0108 −0.0169 0.0002 | 0.88 | 4.653 | 15 |
| 65 | F 43 | −0.0141 0.0142 −0.0001 | 4.56 | 24.244 | 17 |
| 66 | F 43 | 0.0005 0.0014 −0.0199 | 1.14 | 6.962 | 14 |
| 67 | F 45 | −0.0108 −0.0169 0.0002 | 0.86 | 3.503 | 14 |
| 68 | F 45 | −0.0141 0.0142 −0.0001 | 8.08 | 42.160 | 14 |
| 69 | F 45 | 0.0005 0.0014 −0.0199 | 0.66 | 3.156 | 15 |
| 70 | F 47 | −0.0108 −0.0169 0.0002 | 3.69 | 18.497 | 15 |
| 71 | F 47 | −0.0141 0.0142 −0.0001 | 3.21 | 15.807 | 17 |
| 72 | F 47 | 0.0005 0.0014 −0.0199 | 1.26 | 5.469 | 15 |
| 73 | F 49 | −0.0108 −0.0169 0.0002 | 2.13 | 10.534 | 15 |
| 74 | F 49 | −0.0141 0.0142 −0.0001 | 0.80 | 3.789 | 17 |
| 75 | F 49 | 0.0005 0.0014 −0.0199 | 1.48 | 7.115 | 15 |
| 76 | F 51 | −0.0108 −0.0169 0.0002 | 1.95 | 9.680 | 15 |
| 77 | F 51 | −0.0141 0.0142 −0.0001 | 0.88 | 4.809 | 15 |
| 78 | F 51 | 0.0005 0.0014 −0.0199 | 1.82 | 8.537 | 15 |
| 79 | F 53 | −0.0108 −0.0169 0.0002 | 0.95 | 5.743 | 14 |
| 80 | F 53 | −0.0141 0.0142 −0.0001 | 2.46 | 11.362 | 17 |
| 81 | F 53 | 0.0005 0.0014 −0.0199 | 2.22 | 12.257 | 17 |
| 82 | F 55 | −0.0108 −0.0169 0.0002 | 1.75 | 8.951 | 17 |
| 83 | F 55 | −0.0141 0.0142 −0.0001 | 1.10 | 4.966 | 17 |
| 84 | F 55 | 0.0005 0.0014 −0.0199 | 1.36 | 5.937 | 17 |
| 85 | F 57 | −0.0108 −0.0169 0.0002 | 2.37 | 11.846 | 15 |
| 86 | F 57 | −0.0141 0.0142 −0.0001 | 2.30 | 11.263 | 17 |
| 87 | F 57 | 0.0005 0.0014 −0.0199 | 2.18 | 9.925 | 15 |
| 88 | F 59 | −0.0108 −0.0169 0.0002 | 1.54 | 7.595 | 14 |
| 89 | F 59 | −0.0141 0.0142 −0.0001 | 1.58 | 7.731 | 15 |
| 90 | F 59 | 0.0005 0.0014 −0.0199 | 4.50 | 22.887 | 14 |
| 91 | Si 61 | −0.0108 −0.0169 0.0002 | 7.49 | 37.644 | 15 |
| 92 | Si 61 | −0.0141 0.0142 −0.0001 | 7.45 | 37.082 | 15 |
| 93 | Si 61 | 0.0005 0.0014 −0.0199 | 8.21 | 40.353 | 14 |
| 94 | Si 63 | −0.0108 −0.0169 0.0002 | 7.59 | 37.720 | 15 |
| 95 | Si 63 | −0.0141 0.0142 −0.0001 | 7.53 | 37.820 | 15 |
| 96 | Si 63 | 0.0005 0.0014 −0.0199 | 8.45 | 42.583 | 15 |
| 97 | Si 65 | −0.0108 −0.0169 0.0002 | 10.42 | 52.649 | 15 |
| 98 | Si 65 | −0.0141 0.0142 −0.0001 | 11.34 | 54.836 | 15 |
| 99 | Si 65 | 0.0005 0.0014 −0.0199 | 10.41 | 52.242 | 15 |
| 100 | Se 67 | −0.0108 −0.0169 0.0002 | 7.27 | 35.344 | 15 |
| 101 | Se 67 | −0.0141 0.0142 −0.0001 | 7.45 | 36.020 | 17 |
| 102 | Se 67 | 0.0005 0.0014 −0.0199 | 7.18 | 37.580 | 17 |
| 103 | Se 69 | −0.0108 −0.0169 0.0002 | 7.01 | 33.552 | 15 |
| 104 | Se 69 | −0.0141 0.0142 −0.0001 | 6.60 | 32.401 | 17 |
| 105 | Se 69 | 0.0005 0.0014 −0.0199 | 7.23 | 35.056 | 14 |
| 106 | Se 71 | −0.0108 −0.0169 0.0002 | 7.48 | 35.615 | 15 |
| 107 | Se 71 | −0.0141 0.0142 −0.0001 | 6.73 | 33.602 | 17 |
| 108 | Se 71 | 0.0005 0.0014 −0.0199 | 7.24 | 33.951 | 17 |
| 109 | Y 73 | −0.0108 −0.0169 0.0002 | 3.55 | 17.630 | 14 |
| 110 | Y 73 | −0.0141 0.0142 −0.0001 | 2.91 | 14.662 | 15 |
| 111 | Y 73 | 0.0005 0.0014 −0.0199 | 2.59 | 12.758 | 14 |
| 112 | Y 75 | −0.0108 −0.0169 0.0002 | 3.97 | 19.747 | 15 |
| 113 | Y 75 | −0.0141 0.0142 −0.0001 | 2.83 | 14.089 | 15 |
| 114 | Y 75 | 0.0005 0.0014 −0.0199 | 3.05 | 15.451 | 14 |
| 115 | F 1 | 0.0108 0.0169 −0.0002 | 2.21 | 11.013 | 15 |
| 116 | F 1 | 0.0141 −0.0142 0.0001 | 2.73 | 13.490 | 17 |
| 117 | F 1 | −0.0005 −0.0014 0.0199 | 1.52 | 7.578 | 17 |
| 118 | F 3 | 0.0108 0.0169 −0.0002 | 0.55 | 3.323 | 14 |
| 119 | F 3 | 0.0141 −0.0142 0.0001 | 1.38 | 6.447 | 15 |
| 120 | F 3 | −0.0005 −0.0014 0.0199 | 1.28 | 6.002 | 15 |
| 121 | F 5 | 0.0108 0.0169 −0.0002 | 1.69 | 7.576 | 14 |
| 122 | F 5 | 0.0141 −0.0142 0.0001 | 1.26 | 6.298 | 14 |
| 123 | F 5 | −0.0005 −0.0014 0.0199 | 4.86 | 24.908 | 17 |
| 124 | F 7 | 0.0108 0.0169 −0.0002 | 1.39 | 7.938 | 13 |
| 125 | F 7 | 0.0141 −0.0142 0.0001 | 3.13 | 14.285 | 15 |
| 126 | F 7 | −0.0005 −0.0014 0.0199 | 3.73 | 16.814 | 14 |
| 127 | F 9 | 0.0108 0.0169 −0.0002 | 1.84 | 9.292 | 15 |
| 128 | F 9 | 0.0141 −0.0142 0.0001 | 2.49 | 12.381 | 14 |
| 129 | F 9 | −0.0005 −0.0014 0.0199 | 3.13 | 16.681 | 14 |
| 130 | F 11 | 0.0108 0.0169 −0.0002 | 1.45 | 7.014 | 14 |
| 131 | F 11 | 0.0141 −0.0142 0.0001 | 1.22 | 6.774 | 15 |
| 132 | F 11 | −0.0005 −0.0014 0.0199 | 4.37 | 21.307 | 17 |
| 133 | F 13 | 0.0108 0.0169 −0.0002 | 4.70 | 21.852 | 14 |
| 134 | F 13 | 0.0141 −0.0142 0.0001 | 1.66 | 7.243 | 15 |
| 135 | F 13 | −0.0005 −0.0014 0.0199 | 0.57 | 3.912 | 15 |
| 136 | F 15 | 0.0108 0.0169 −0.0002 | 2.19 | 11.207 | 17 |
| 137 | F 15 | 0.0141 −0.0142 0.0001 | 2.95 | 14.942 | 17 |
| 138 | F 15 | −0.0005 −0.0014 0.0199 | 1.56 | 7.401 | 17 |
| 139 | F 17 | 0.0108 0.0169 −0.0002 | 1.75 | 9.952 | 14 |
| 140 | F 17 | 0.0141 −0.0142 0.0001 | 2.57 | 12.294 | 15 |
| 141 | F 17 | −0.0005 −0.0014 0.0199 | 3.22 | 16.633 | 15 |
| 142 | F 19 | 0.0108 0.0169 −0.0002 | 3.87 | 17.541 | 15 |
| 143 | F 19 | 0.0141 −0.0142 0.0001 | 2.13 | 10.685 | 15 |
| 144 | F 19 | −0.0005 −0.0014 0.0199 | 0.51 | 3.779 | 14 |
| 145 | F 21 | 0.0108 0.0169 −0.0002 | 1.28 | 5.555 | 15 |
| 146 | F 21 | 0.0141 −0.0142 0.0001 | 1.22 | 6.210 | 14 |
| 147 | F 21 | −0.0005 −0.0014 0.0199 | 6.40 | 31.830 | 15 |
| 148 | F 23 | 0.0108 0.0169 −0.0002 | 3.42 | 17.429 | 14 |
| 149 | F 23 | 0.0141 −0.0142 0.0001 | 3.18 | 15.841 | 17 |
| 150 | F 23 | −0.0005 −0.0014 0.0199 | 1.17 | 5.794 | 15 |
| 151 | F 25 | 0.0108 0.0169 −0.0002 | 2.85 | 14.576 | 14 |
| 152 | F 25 | 0.0141 −0.0142 0.0001 | 3.23 | 15.799 | 15 |
| 153 | F 25 | −0.0005 −0.0014 0.0199 | 1.37 | 6.982 | 15 |
| 154 | F 27 | 0.0108 0.0169 −0.0002 | 3.27 | 17.535 | 14 |
| 155 | F 27 | 0.0141 −0.0142 0.0001 | 1.32 | 6.605 | 14 |
| 156 | F 27 | −0.0005 −0.0014 0.0199 | 3.52 | 17.302 | 15 |
| 157 | F 29 | 0.0108 0.0169 −0.0002 | 6.38 | 31.885 | 15 |
| 158 | F 29 | 0.0141 −0.0142 0.0001 | 2.32 | 10.542 | 14 |
| 159 | F 29 | −0.0005 −0.0014 0.0199 | 1.21 | 5.714 | 15 |
| 160 | F 31 | 0.0108 0.0169 −0.0002 | 2.45 | 10.713 | 14 |
| 161 | F 31 | 0.0141 −0.0142 0.0001 | 1.66 | 9.592 | 15 |
| 162 | F 31 | −0.0005 −0.0014 0.0199 | 2.90 | 15.018 | 15 |
| 163 | F 33 | 0.0108 0.0169 −0.0002 | 2.60 | 12.536 | 14 |
| 164 | F 33 | 0.0141 −0.0142 0.0001 | 3.00 | 15.446 | 14 |
| 165 | F 33 | −0.0005 −0.0014 0.0199 | 1.03 | 6.626 | 15 |
| 166 | F 35 | 0.0108 0.0169 −0.0002 | 3.64 | 18.474 | 14 |
| 167 | F 35 | 0.0141 −0.0142 0.0001 | 0.48 | 3.197 | 17 |
| 168 | F 35 | −0.0005 −0.0014 0.0199 | 2.45 | 10.811 | 17 |
| 169 | F 37 | 0.0108 0.0169 −0.0002 | 2.45 | 11.890 | 15 |
| 170 | F 37 | 0.0141 −0.0142 0.0001 | 2.25 | 11.327 | 15 |
| 171 | F 37 | −0.0005 −0.0014 0.0199 | 1.85 | 9.490 | 17 |
| 172 | F 39 | 0.0108 0.0169 −0.0002 | 1.60 | 8.285 | 15 |
| 173 | F 39 | 0.0141 −0.0142 0.0001 | 1.59 | 7.610 | 15 |
| 174 | F 39 | −0.0005 −0.0014 0.0199 | 4.00 | 20.692 | 15 |
| 175 | F 41 | 0.0108 0.0169 −0.0002 | 0.83 | 4.011 | 17 |
| 176 | F 41 | 0.0141 −0.0142 0.0001 | 1.32 | 6.236 | 15 |
| 177 | F 41 | −0.0005 −0.0014 0.0199 | 1.75 | 8.765 | 15 |
| 178 | F 43 | 0.0108 0.0169 −0.0002 | 1.02 | 4.666 | 15 |
| 179 | F 43 | 0.0141 −0.0142 0.0001 | 4.67 | 21.983 | 14 |
| 180 | F 43 | −0.0005 −0.0014 0.0199 | 1.54 | 6.955 | 14 |
| 181 | F 45 | 0.0108 0.0169 −0.0002 | 0.55 | 3.461 | 15 |
| 182 | F 45 | 0.0141 −0.0142 0.0001 | 7.85 | 37.701 | 15 |
| 183 | F 45 | −0.0005 −0.0014 0.0199 | 0.62 | 3.202 | 14 |
| 184 | F 47 | 0.0108 0.0169 −0.0002 | 3.55 | 17.675 | 15 |
| 185 | F 47 | 0.0141 −0.0142 0.0001 | 3.31 | 16.796 | 15 |
| 186 | F 47 | −0.0005 −0.0014 0.0199 | 1.15 | 5.390 | 17 |
| 187 | F 49 | 0.0108 0.0169 −0.0002 | 1.99 | 10.107 | 14 |
| 188 | F 49 | 0.0141 −0.0142 0.0001 | 0.72 | 3.834 | 15 |
| 189 | F 49 | −0.0005 −0.0014 0.0199 | 1.49 | 7.333 | 17 |
| 190 | F 51 | 0.0108 0.0169 −0.0002 | 1.98 | 9.989 | 17 |
| 191 | F 51 | 0.0141 −0.0142 0.0001 | 1.02 | 4.753 | 15 |
| 192 | F 51 | −0.0005 −0.0014 0.0199 | 1.57 | 8.338 | 17 |
| 193 | F 53 | 0.0108 0.0169 −0.0002 | 1.36 | 5.855 | 15 |
| 194 | F 53 | 0.0141 −0.0142 0.0001 | 2.23 | 11.921 | 17 |
| 195 | F 53 | −0.0005 −0.0014 0.0199 | 2.55 | 11.702 | 15 |
| 196 | F 55 | 0.0108 0.0169 −0.0002 | 1.74 | 8.494 | 15 |
| 197 | F 55 | 0.0141 −0.0142 0.0001 | 0.92 | 5.195 | 15 |
| 198 | F 55 | −0.0005 −0.0014 0.0199 | 1.11 | 6.094 | 17 |
| 199 | F 57 | 0.0108 0.0169 −0.0002 | 2.44 | 12.281 | 15 |
| 200 | F 57 | 0.0141 −0.0142 0.0001 | 2.30 | 11.755 | 15 |
| 201 | F 57 | −0.0005 −0.0014 0.0199 | 1.90 | 10.208 | 14 |
| 202 | F 59 | 0.0108 0.0169 −0.0002 | 1.48 | 7.606 | 15 |
| 203 | F 59 | 0.0141 −0.0142 0.0001 | 1.50 | 7.704 | 17 |
| 204 | F 59 | −0.0005 −0.0014 0.0199 | 4.23 | 20.826 | 17 |
| 205 | Si 61 | 0.0108 0.0169 −0.0002 | 7.57 | 37.588 | 15 |
| 206 | Si 61 | 0.0141 −0.0142 0.0001 | 7.40 | 37.169 | 15 |
| 207 | Si 61 | −0.0005 −0.0014 0.0199 | 8.05 | 40.961 | 15 |
| 208 | Si 63 | 0.0108 0.0169 −0.0002 | 7.52 | 37.780 | 15 |
| 209 | Si 63 | 0.0141 −0.0142 0.0001 | 7.58 | 37.704 | 15 |
| 210 | Si 63 | −0.0005 −0.0014 0.0199 | 8.47 | 42.044 | 14 |
| 211 | Si 65 | 0.0108 0.0169 −0.0002 | 11.28 | 55.932 | 15 |
| 212 | Si 65 | 0.0141 −0.0142 0.0001 | 11.54 | 59.713 | 14 |
| 213 | Si 65 | −0.0005 −0.0014 0.0199 | 11.08 | 55.325 | 14 |
| 214 | Se 67 | 0.0108 0.0169 −0.0002 | 7.11 | 36.578 | 15 |
| 215 | Se 67 | 0.0141 −0.0142 0.0001 | 7.07 | 36.597 | 14 |
| 216 | Se 67 | −0.0005 −0.0014 0.0199 | 7.49 | 35.836 | 14 |
| 217 | Se 69 | 0.0108 0.0169 −0.0002 | 6.30 | 33.043 | 14 |
| 218 | Se 69 | 0.0141 −0.0142 0.0001 | 6.74 | 34.356 | 14 |
| 219 | Se 69 | −0.0005 −0.0014 0.0199 | 7.06 | 36.402 | 17 |
| 220 | Se 71 | 0.0108 0.0169 −0.0002 | 7.16 | 37.608 | 17 |
| 221 | Se 71 | 0.0141 −0.0142 0.0001 | 6.81 | 34.087 | 14 |
| 222 | Se 71 | −0.0005 −0.0014 0.0199 | 6.68 | 35.686 | 17 |
| 223 | Y 73 | 0.0108 0.0169 −0.0002 | 3.47 | 17.462 | 15 |
| 224 | Y 73 | 0.0141 −0.0142 0.0001 | 2.94 | 14.566 | 15 |
| 225 | Y 73 | −0.0005 −0.0014 0.0199 | 2.47 | 12.554 | 15 |
| 226 | Y 75 | 0.0108 0.0169 −0.0002 | 4.00 | 20.089 | 14 |
| 227 | Y 75 | 0.0141 −0.0142 0.0001 | 2.83 | 14.155 | 15 |
| 228 | Y 75 | −0.0005 −0.0014 0.0199 | 3.11 | 15.363 | 14 |

## The run that the report quotes

```
DAV:   8    -0.614520626488E+03    0.52610E-04   -0.48461E-04  7976   0.912E-02    0.392E-02
DAV:   9    -0.614520595471E+03    0.31018E-04   -0.45886E-05  7480   0.462E-02    0.231E-02
DAV:  10    -0.614520628438E+03   -0.32968E-04   -0.46092E-05  7288   0.414E-02    0.920E-03
DAV:  11    -0.614520647674E+03   -0.19236E-04   -0.44787E-05  7936   0.293E-02    0.387E-03
DAV:  12    -0.614520654276E+03   -0.66021E-05   -0.14315E-06  3824   0.647E-03    0.201E-03
DAV:  13    -0.614520661907E+03   -0.76302E-05   -0.94623E-07  3792   0.436E-03    0.851E-04
DAV:  14    -0.614520663715E+03   -0.18086E-05   -0.45910E-07  3672   0.406E-03
   1 F= -.61452066E+03 E0= -.61452066E+03  d E =-.356603E-22
```

```
  FREE ENERGIE OF THE ION-ELECTRON SYSTEM (eV)
  ---------------------------------------------------
  free  energy   TOTEN  =      -614.52066372 eV

  energy  without entropy=     -614.52066372  energy(sigma->0) =     -614.52066372
 POSITION                                       TOTAL-FORCE (eV/Angst)
 -----------------------------------------------------------------------------------
     -4.10039      0.03591     -2.10025         0.000086      0.001028     -0.002292
    -10.21623      0.01873     -2.08301         0.000572      0.008516     -0.006803
     -1.04721      0.44169    -10.59716        -0.001245      0.003676     -0.002232
     -7.16305      0.42451    -10.57992         0.004898     -0.003617     -0.008650
     -5.35135      0.03587     -4.15713        -0.006476     -0.003744      0.007531
    -11.46718      0.01869     -4.13990        -0.001524      0.004947      0.012504
     -7.57672      0.62447     -8.10357        -0.003066      0.009287     -0.018127
     -1.46089      0.64165     -8.12081        -0.005984      0.012202     -0.016370
     -5.50131     -0.83420     -6.70159        -0.001087     -0.001222      0.012183
     -6.80460      6.68641     -6.76690        -0.000962     -0.003349      0.012455
     -8.52080      3.61808    -10.76564         0.004802     -0.002138     -0.015488
     -7.21751     -3.90253    -10.70033         0.005831     -0.005158     -0.006874
     -6.47132      2.51695     -9.34434        -0.007306     -0.005079     -0.000598
     -5.16803     -5.00366     -9.27903        -0.016130     -0.006397      0.001813
    -10.04362      2.90309     -0.96904        -0.000495     -0.001005     -0.012592
     -3.92779      2.92027     -0.98627         0.002417      0.000393     -0.003609
     -4.99172     -3.19358     -6.73606        -0.006217      0.017768      0.012984
     -6.29501      4.32704     -6.80137        -0.002311      0.016094      0.011108
     -3.61796     -1.61626     -5.36591        -0.015068     -0.010655      0.003567
     -9.73379     -1.63344     -5.34868        -0.009588     -0.010140      0.002986
     -9.96960      2.46887     -3.69487        -0.210591     -0.014221      0.605887
     -3.85376      2.48605     -3.71210        -0.003927     -0.006896      0.003601
     -8.24401      1.38087     -0.75130         0.000290      0.004919     -0.006241
     -2.12817      1.39805     -0.76853         0.002744      0.000818     -0.001890
     -5.54509     -1.80618     -2.67337        -0.000336      0.000566      0.002256
     -6.84838      5.71444     -2.73868        -0.001679      0.005016      0.002613
    -10.50970      2.02876     -6.16395         0.286350      0.107285      0.321069
     -4.39386      2.04594     -6.18118         0.012517      0.003533      0.003901
     -8.93092      3.92962     -5.47471        -0.047902     -0.149562      0.098084
     -7.62763     -3.59099     -5.40939        -0.002922      0.001899      0.000062
     -4.78152      0.46721     -9.00264        -0.000394     -0.019431      0.000032
    -10.89736      0.45003     -8.98541        -0.001727     -0.021997     -0.003705
     -8.62316      4.74526     -0.28570         0.001964     -0.006465      0.001956
     -7.31987     -2.77535     -0.22039         0.002881     -0.004437      0.005428
     -6.96180      5.70652     -9.38160         0.004972     -0.000600     -0.017622
     -5.65851     -1.81410     -9.31629         0.005192     -0.000448     -0.016937
     -6.78056      3.17868     -0.14176        -0.005796     -0.002278     -0.006656
     -5.47727     -4.34193     -0.07645         0.000125     -0.002340     -0.003835
     -7.96041      3.34616     -2.11965        -0.010314     -0.000336     -0.011909
     -6.65712     -4.17445     -2.05434         0.001341      0.003056     -0.000353
     -4.69931     -3.63061     -4.31783         0.008580     -0.011572      0.016128
     -6.00260      3.89000     -4.38315        -0.001820     -0.004202      0.007031
     -3.32668     -1.36142     -9.74192        -0.014021      0.005891     -0.001939
     -9.44251     -1.37860     -9.72468        -0.014104      0.005374     -0.002481
     -8.18532      1.49690     -5.22583        -0.017597      0.018079      0.070182
     -2.06948      1.51408     -5.24306        -0.005999      0.012667      0.002693
     -4.60527     -5.95149     -2.32339         0.009054      0.006473     -0.005657
     -5.90856      1.56912     -2.38871        -0.000479     -0.000221     -0.001451
     -2.73837     -2.34274     -2.53667         0.003057     -0.012133     -0.006376
     -8.85420     -2.35992     -2.51943         0.001857      0.000490      0.000100
     -4.01712     -2.30651     -0.42593         0.000273     -0.001466     -0.007389
     -5.32041      5.21410     -0.49125        -0.000561      0.001608     -0.004813
     -8.48922      2.87564     -8.02917         0.008836     -0.025531     -0.040577
     -2.37339      2.89282     -8.04640        -0.001342     -0.011416     -0.012357
     -3.57126      0.71093    -11.14360         0.005182     -0.003014      0.002223
     -9.68710      0.69375    -11.12636         0.004096     -0.003190     -0.000407
     -1.26451     -0.23257     -2.89602         0.003012      0.000950      0.003377
     -7.38035     -0.24975     -2.87879        -0.002496      0.001551      0.002212
     -7.46550      7.18190     -0.98820         0.005040      0.002645     -0.007122
     -6.16221     -0.33871     -0.92289         0.002938      0.000892     -0.006215
     -8.42787      3.04835     -0.50627         0.007558     -0.002313      0.042895
     -7.12458     -4.47227     -0.44095        -0.004392     -0.001385      0.013927
     -5.72722     -0.10302     -2.54638         0.004500      0.001913     -0.004724
    -11.84306     -0.12020     -2.52914        -0.013248     -0.017044     -0.002327
     -9.40342      2.46282     -5.14148         0.007402      0.029854     -1.113940
     -3.28709      2.48137     -5.17866         0.000839     -0.013697     -0.015095
     -5.24695     -2.05244     -5.50306         0.020658      0.001500     -0.038124
     -6.55024      5.46818     -5.56837         0.006791     -0.005154     -0.036626
     -4.78607     -0.66335    -10.29388         0.008268      0.011569      0.019268
     -6.08936      6.85726    -10.35919         0.012352      0.013821      0.024869
     -7.98835      1.77152     -9.29828        -0.009405      0.034123      0.065885
     -1.87251      1.78870     -9.31552         0.013699      0.011080      0.027723
     -2.36750     -0.86045     -0.90450        -0.003311      0.007302      0.012448
     -8.48334     -0.87763     -0.88726         0.001902     -0.007025      0.016653
     -4.34225     -3.72020     -2.10219        -0.034343      0.027026      0.024054
     -5.64554      3.80041     -2.16750         0.013287      0.005063     -0.003284
 -----------------------------------------------------------------------------------
    total drift:                                0.001709      0.002204      0.044156
```

## Frequencies at the wave vectors that the supercell holds, in THz

(0.500, 0.500, 0.000): 0.47 0.92 1.16 1.17 1.41 1.45 1.59 1.75 1.82 1.88 2.06 2.25 2.34 2.44 2.56 2.70 2.78 2.91 3.07 3.13 3.20 3.27 3.44 3.61 3.68 3.72 3.84 4.04 4.10 4.21 4.32 4.56 4.64 4.67 4.93 5.10 5.34 5.55 5.80 6.02 6.11 6.19 6.32 6.69 6.85 7.22 7.42 7.80 7.97 7.99 8.07 8.09 8.27 8.48 8.50 8.60 8.75 8.90 9.17 9.52 9.57 9.73 9.75 10.01 10.24 10.37 10.64 10.72 10.97 11.19 11.29 11.31 11.53 11.65 11.73 11.82 11.92 12.01 12.07 12.19 12.88 13.04 13.64 14.11 14.28 14.37 14.63 14.80 14.95 15.11 15.19 15.50 15.78 18.46 19.04 19.86 20.08 20.34 20.52 20.84 21.05 21.25 21.39 21.64 22.13 22.38 22.92 23.16 23.49 24.01 24.24 29.04 30.19 31.15

Further known sources of error: the form of the fit or interpolation; the phonons' missing dipole–dipole term.
